# A comparison of methods: Rb3Sb5Br28 (part 2 of 2)

The nominal charges in Rb3Sb5Br28 are Rb +1, Sb +5 and Br -1.

VASP's OUTCAR for RbSbBr6, relaxed in r2SCAN+D3(BJ)
  FREE ENERGIE OF THE ION-ELECTRON SYSTEM (eV)
  ---------------------------------------------------
  free  energy   TOTEN  =      -259.32295409 eV
  energy  without entropy=     -259.32295409  energy(sigma->0) =     -259.32295409
 Edisp (eV)   -1.88196
  in kB      -0.34866    -0.31961    -0.28319     0.00000     0.00000    -0.00514
  external pressure =       -0.32 kB  Pullay stress =        0.00 kB
 VOLUME and BASIS-vectors are now :
 -----------------------------------------------------------------------------
  energy-cutoff  :      600.00
  volume of cell :      523.00
      direct lattice vectors                 reciprocal lattice vectors
     0.000000000 -6.647986966  0.000000000    -0.078959119 -0.150421474 -0.013977342
    -6.332273842  3.323993483 -0.000660591    -0.157918239 -0.000000000 -0.027954683
     2.199222796  0.000000000-12.423585355     0.000008397 -0.000000000 -0.080490575
  length of vectors
     6.647986966  7.151686873 12.616737058     0.170459756  0.160373422  0.080490576

VASP's OUTCAR for RbSbBr6, relaxed in r2SCAN+D4
  FREE ENERGIE OF THE ION-ELECTRON SYSTEM (eV)
  ---------------------------------------------------
  free  energy   TOTEN  =      -258.89691450 eV
  energy  without entropy=     -258.89691450  energy(sigma->0) =     -258.89691450
  Edisp (eV):   -1.43326
  in kB      -0.42895    -0.37758    -0.43880     0.00000     0.00000    -0.05027
  external pressure =       -0.42 kB  Pullay stress =        0.00 kB
 VOLUME and BASIS-vectors are now :
 -----------------------------------------------------------------------------
  energy-cutoff  :      600.00
  volume of cell :      530.25
      direct lattice vectors                 reciprocal lattice vectors
    -0.000000000 -6.696463465 -0.000000000    -0.078697488 -0.149332555 -0.013776184
    -6.351648056  3.348231732 -0.010253451    -0.157394976  0.000000000 -0.027552369
     2.181706899 -0.000000000-12.463164458     0.000129489  0.000000000 -0.080213777
  length of vectors
     6.696463465  7.180124922 12.652680083     0.169361418  0.159788333  0.080213881

VASP's OUTCAR for RbSbBr6, relaxed in r2SCAN+rVV10
  FREE ENERGIE OF THE ION-ELECTRON SYSTEM (eV)
  ---------------------------------------------------
  free  energy   TOTEN  =      -253.68231130 eV
  energy  without entropy=     -253.68231130  energy(sigma->0) =     -253.68231130
  in kB      -0.40106    -0.42391    -0.37443     0.00000     0.00000     0.00038
  external pressure =       -0.40 kB  Pullay stress =        0.00 kB
 VOLUME and BASIS-vectors are now :
 -----------------------------------------------------------------------------
  energy-cutoff  :      600.00
  volume of cell :      518.40
      direct lattice vectors                 reciprocal lattice vectors
    -0.000000000 -6.617123723  0.000000000    -0.079066622 -0.151123062 -0.014384680
    -6.318389521  3.308561862 -0.029634700    -0.158133244 -0.000000000 -0.028769361
     2.253848335  0.000000000-12.388469517     0.000378274 -0.000000000 -0.080651401
  length of vectors
     6.617123723  7.132286165 12.591823112     0.171162582  0.160728961  0.080652289

VASP's OUTCAR for Br, relaxed in r2SCAN+D3(BJ)
  FREE ENERGIE OF THE ION-ELECTRON SYSTEM (eV)
  ---------------------------------------------------
  free  energy   TOTEN  =       -53.47930222 eV
  energy  without entropy=      -53.47930222  energy(sigma->0) =      -53.47930222
 Edisp (eV)   -0.44263
  in kB      -0.03869    -0.33396    -0.81488     0.00000    -0.00000     0.00000
  external pressure =       -0.40 kB  Pullay stress =        0.00 kB
 VOLUME and BASIS-vectors are now :
 -----------------------------------------------------------------------------
  energy-cutoff  :      600.00
  volume of cell :      125.04
      direct lattice vectors                 reciprocal lattice vectors
     3.430573074 -2.093986226  0.000000000     0.145748244 -0.238779030  0.000000000
     3.430573074  2.093986226  0.000000000     0.145748244  0.238779030 -0.000000000
     0.000000000  0.000000000  8.703171100    -0.000000000  0.000000000  0.114900648
  length of vectors
     4.019155375  4.019155375  8.703171100     0.279746270  0.279746270  0.114900648

VASP's OUTCAR for Br, relaxed in r2SCAN+D4
  FREE ENERGIE OF THE ION-ELECTRON SYSTEM (eV)
  ---------------------------------------------------
  free  energy   TOTEN  =       -53.41869651 eV
  energy  without entropy=      -53.41869651  energy(sigma->0) =      -53.41869651
  Edisp (eV):   -0.37861
  in kB       0.11472    -0.23902    -0.80511     0.00000     0.00000     0.00000
  external pressure =       -0.31 kB  Pullay stress =        0.00 kB
 VOLUME and BASIS-vectors are now :
 -----------------------------------------------------------------------------
  energy-cutoff  :      600.00
  volume of cell :      126.14
      direct lattice vectors                 reciprocal lattice vectors
     3.448309143 -2.097972335  0.000000000     0.144998601 -0.238325354  0.000000000
     3.448309143  2.097972335  0.000000000     0.144998601  0.238325354 -0.000000000
     0.000000000  0.000000000  8.717723907    -0.000000000  0.000000000  0.114708840
  length of vectors
     4.036375090  4.036375090  8.717723907     0.278968759  0.278968759  0.114708840

VASP's OUTCAR for Br, relaxed in r2SCAN+rVV10
  FREE ENERGIE OF THE ION-ELECTRON SYSTEM (eV)
  ---------------------------------------------------
  free  energy   TOTEN  =       -52.27274205 eV
  energy  without entropy=      -52.27274205  energy(sigma->0) =      -52.27274205
  in kB      -0.40007    -0.33706    -0.42476     0.00000     0.00000     0.00000
  external pressure =       -0.39 kB  Pullay stress =        0.00 kB
 VOLUME and BASIS-vectors are now :
 -----------------------------------------------------------------------------
  energy-cutoff  :      600.00
  volume of cell :      122.74
      direct lattice vectors                 reciprocal lattice vectors
     3.391580388 -2.086005686  0.000000000     0.147423898 -0.239692539  0.000000000
     3.391580388  2.086005686  0.000000000     0.147423898  0.239692539 -0.000000000
     0.000000000  0.000000000  8.674562133    -0.000000000  0.000000000  0.115279594
  length of vectors
     3.981737969  3.981737969  8.674562133     0.281400638  0.281400638  0.115279594

VASP's OUTCAR for SbBr3 (P2_1/c), relaxed in r2SCAN+D3(BJ)
  FREE ENERGIE OF THE ION-ELECTRON SYSTEM (eV)
  ---------------------------------------------------
  free  energy   TOTEN  =      -275.01667628 eV
  energy  without entropy=     -275.01667628  energy(sigma->0) =     -275.01667628
 Edisp (eV)   -1.96153
  in kB      -0.55672    -0.55602    -0.67039     0.00000     0.00000     0.01863
  external pressure =       -0.59 kB  Pullay stress =        0.00 kB
 VOLUME and BASIS-vectors are now :
 -----------------------------------------------------------------------------
  energy-cutoff  :      600.00
  volume of cell :      537.29
      direct lattice vectors                 reciprocal lattice vectors
    -6.740489249 -0.000000000  0.010247009    -0.148438608  0.000000000 -0.053561137
     2.901652986  0.000000000 -8.041601705    -0.000189148  0.000000000 -0.124421586
    -0.000000000 -9.917722426  0.000000000     0.000000000 -0.100829601  0.000000000
  length of vectors
     6.740497038  8.549090480  9.917722426     0.157806260  0.124421730  0.100829601

VASP's OUTCAR for SbBr3 (P2_1/c), relaxed in r2SCAN+D4
  FREE ENERGIE OF THE ION-ELECTRON SYSTEM (eV)
  ---------------------------------------------------
  free  energy   TOTEN  =      -274.69109802 eV
  energy  without entropy=     -274.69109802  energy(sigma->0) =     -274.69109802
  Edisp (eV):   -1.61016
  in kB      -0.43952    -0.43095    -0.58396     0.00000     0.00000     0.00378
  external pressure =       -0.48 kB  Pullay stress =        0.00 kB
 VOLUME and BASIS-vectors are now :
 -----------------------------------------------------------------------------
  energy-cutoff  :      600.00
  volume of cell :      545.32
      direct lattice vectors                 reciprocal lattice vectors
    -6.773757909 -0.000000000  0.013188456    -0.147732412  0.000000000 -0.053349364
     2.919420473  0.000000000 -8.084314287    -0.000241005  0.000000000 -0.123783361
    -0.000000000 -9.965145886  0.000000000     0.000000000 -0.100349760  0.000000000
  length of vectors
     6.773770748  8.595298331  9.965145886     0.157070113  0.123783596  0.100349760

VASP's OUTCAR for SbBr3 (P2_1/c), relaxed in r2SCAN+rVV10
  FREE ENERGIE OF THE ION-ELECTRON SYSTEM (eV)
  ---------------------------------------------------
  free  energy   TOTEN  =      -268.87688534 eV
  energy  without entropy=     -268.87688534  energy(sigma->0) =     -268.87688534
  in kB      -0.61198    -0.74367    -0.80518     0.00000     0.00000     0.04300
  external pressure =       -0.72 kB  Pullay stress =        0.00 kB
 VOLUME and BASIS-vectors are now :
 -----------------------------------------------------------------------------
  energy-cutoff  :      600.00
  volume of cell :      528.64
      direct lattice vectors                 reciprocal lattice vectors
    -6.711251826 -0.000000000 -0.061744244    -0.148497948  0.000000000 -0.054950446
     2.950504579  0.000000000 -7.973436246     0.001149930  0.000000000 -0.124990919
     0.000000000 -9.845489988 -0.000000000     0.000000000 -0.101569348  0.000000000
  length of vectors
     6.711535847  8.501832911  9.845489988     0.158338852  0.124996209  0.101569348

VASP's OUTCAR for SbBr3 (Pnma), relaxed in r2SCAN+D3(BJ)
  FREE ENERGIE OF THE ION-ELECTRON SYSTEM (eV)
  ---------------------------------------------------
  free  energy   TOTEN  =      -274.93166847 eV
  energy  without entropy=     -274.93166847  energy(sigma->0) =     -274.93166847
 Edisp (eV)   -1.93568
  in kB      -0.63618    -0.68611    -0.64676     0.00000     0.00000     0.00000
  external pressure =       -0.66 kB  Pullay stress =        0.00 kB
 VOLUME and BASIS-vectors are now :
 -----------------------------------------------------------------------------
  energy-cutoff  :      600.00
  volume of cell :      544.70
      direct lattice vectors                 reciprocal lattice vectors
     0.000000000  0.000000000  6.741736726     0.000000000  0.000000000  0.148329732
     8.202224589  0.000000000  0.000000000     0.121918144  0.000000000  0.000000000
     0.000000000  9.850432150  0.000000000     0.000000000  0.101518389  0.000000000
  length of vectors
     6.741736726  8.202224589  9.850432150     0.148329732  0.121918144  0.101518389

VASP's OUTCAR for SbBr3 (Pnma), relaxed in r2SCAN+D4
  FREE ENERGIE OF THE ION-ELECTRON SYSTEM (eV)
  ---------------------------------------------------
  free  energy   TOTEN  =      -274.61122126 eV
  energy  without entropy=     -274.61122126  energy(sigma->0) =     -274.61122126
  Edisp (eV):   -1.59221
  in kB      -0.28120    -0.35412    -0.20849     0.00000     0.00000     0.00000
  external pressure =       -0.28 kB  Pullay stress =        0.00 kB
 VOLUME and BASIS-vectors are now :
 -----------------------------------------------------------------------------
  energy-cutoff  :      600.00
  volume of cell :      552.09
      direct lattice vectors                 reciprocal lattice vectors
     0.000000000  0.000000000  6.766843269     0.000000000  0.000000000  0.147779394
     8.237750814  0.000000000  0.000000000     0.121392358  0.000000000  0.000000000
     0.000000000  9.904178073  0.000000000     0.000000000  0.100967490  0.000000000
  length of vectors
     6.766843269  8.237750814  9.904178073     0.147779394  0.121392358  0.100967490

VASP's OUTCAR for SbBr3 (Pnma), relaxed in r2SCAN+rVV10
  FREE ENERGIE OF THE ION-ELECTRON SYSTEM (eV)
  ---------------------------------------------------
  free  energy   TOTEN  =      -268.77995925 eV
  energy  without entropy=     -268.77995925  energy(sigma->0) =     -268.77995925
  in kB      -0.58246    -0.66831    -0.31727     0.00000     0.00000    -0.00000
  external pressure =       -0.52 kB  Pullay stress =        0.00 kB
 VOLUME and BASIS-vectors are now :
 -----------------------------------------------------------------------------
  energy-cutoff  :      600.00
  volume of cell :      534.01
      direct lattice vectors                 reciprocal lattice vectors
     0.000000000  0.000000000  6.691681547     0.000000000  0.000000000  0.149439269
     8.139871580  0.000000000  0.000000000     0.122852061  0.000000000  0.000000000
     0.000000000  9.803812174  0.000000000     0.000000000  0.102001138  0.000000000
  length of vectors
     6.691681547  8.139871580  9.803812174     0.149439269  0.122852061  0.102001138

VASP's OUTCAR for Br2 gas, relaxed in r2SCAN+D3(BJ)
  FREE ENERGIE OF THE ION-ELECTRON SYSTEM (eV)
  ---------------------------------------------------
  free  energy   TOTEN  =       -26.17128034 eV
  energy  without entropy=      -26.17128034  energy(sigma->0) =      -26.17128034
 Edisp (eV)   -0.00913
  in kB       0.00141     0.00018    -0.00228     0.00012    -0.00093     0.00048
  external pressure =       -0.00 kB  Pullay stress =        0.00 kB
 VOLUME and BASIS-vectors are now :
 -----------------------------------------------------------------------------
  energy-cutoff  :      600.00
  volume of cell :     1939.17
      direct lattice vectors                 reciprocal lattice vectors
    12.129760000  0.000000000  0.000000000     0.082441862 -0.000000000 -0.000000000
     0.000000000 12.331460000 -0.000000000    -0.000000000  0.081093399  0.000000000
     0.000000000 -0.000000000 12.964280000    -0.000000000  0.000000000  0.077135020
  length of vectors
    12.129760000 12.331460000 12.964280000     0.082441862  0.081093399  0.077135020

VASP's OUTCAR for Br2 gas, relaxed in r2SCAN+D4
  FREE ENERGIE OF THE ION-ELECTRON SYSTEM (eV)
  ---------------------------------------------------
  free  energy   TOTEN  =       -26.17000990 eV
  energy  without entropy=      -26.17000990  energy(sigma->0) =      -26.17000990
  Edisp (eV):   -0.00786
  in kB       0.00147     0.00021    -0.00237     0.00011    -0.00091     0.00046
  external pressure =       -0.00 kB  Pullay stress =        0.00 kB
 VOLUME and BASIS-vectors are now :
 -----------------------------------------------------------------------------
  energy-cutoff  :      600.00
  volume of cell :     1939.17
      direct lattice vectors                 reciprocal lattice vectors
    12.129760000  0.000000000  0.000000000     0.082441862 -0.000000000 -0.000000000
     0.000000000 12.331460000 -0.000000000    -0.000000000  0.081093399  0.000000000
     0.000000000 -0.000000000 12.964280000    -0.000000000  0.000000000  0.077135020
  length of vectors
    12.129760000 12.331460000 12.964280000     0.082441862  0.081093399  0.077135020

VASP's OUTCAR for Br2 gas, relaxed in r2SCAN+rVV10
  FREE ENERGIE OF THE ION-ELECTRON SYSTEM (eV)
  ---------------------------------------------------
  free  energy   TOTEN  =       -25.52657119 eV
  energy  without entropy=      -25.52657119  energy(sigma->0) =      -25.52657119
  in kB       0.00207     0.00216     0.00386    -0.00071     0.00210    -0.00109
  external pressure =        0.00 kB  Pullay stress =        0.00 kB
 VOLUME and BASIS-vectors are now :
 -----------------------------------------------------------------------------
  energy-cutoff  :      600.00
  volume of cell :     1939.17
      direct lattice vectors                 reciprocal lattice vectors
    12.129760000  0.000000000  0.000000000     0.082441862 -0.000000000 -0.000000000
     0.000000000 12.331460000 -0.000000000    -0.000000000  0.081093399  0.000000000
     0.000000000 -0.000000000 12.964280000    -0.000000000  0.000000000  0.077135020
  length of vectors
    12.129760000 12.331460000 12.964280000     0.082441862  0.081093399  0.077135020

VASP's OUTCAR for Rb3Sb2Br9 (P2_1/c), relaxed in r2SCAN+D3(BJ)
  FREE ENERGIE OF THE ION-ELECTRON SYSTEM (eV)
  ---------------------------------------------------
  free  energy   TOTEN  =      -956.24842766 eV
  energy  without entropy=     -956.24842766  energy(sigma->0) =     -956.24842766
 Edisp (eV)   -6.15996
  in kB      -0.56945    -0.52879    -0.41067     0.00000     0.00000     0.10751
  external pressure =       -0.50 kB  Pullay stress =        0.00 kB
 VOLUME and BASIS-vectors are now :
 -----------------------------------------------------------------------------
  energy-cutoff  :      600.00
  volume of cell :     2012.79
      direct lattice vectors                 reciprocal lattice vectors
     0.000000000 -7.622630088  0.000000000     0.000000000 -0.131188315  0.000000000
   -13.637942689  0.000000000 -0.033567535    -0.073326598  0.000000000  0.000713058
    -0.188286503  0.000000000-19.362263613     0.000127123  0.000000000 -0.051648090
  length of vectors
     7.622630088 13.637983999 19.363179079     0.131188315  0.073330065  0.051648247

VASP's OUTCAR for Rb3Sb2Br9 (P2_1/c), relaxed in r2SCAN+D4
  FREE ENERGIE OF THE ION-ELECTRON SYSTEM (eV)
  ---------------------------------------------------
  free  energy   TOTEN  =      -954.45160996 eV
  energy  without entropy=     -954.45160996  energy(sigma->0) =     -954.45160996
  Edisp (eV):   -4.31008
  in kB       0.02649     0.12639     0.04788     0.00000    -0.00000    -0.02098
  external pressure =        0.07 kB  Pullay stress =        0.00 kB
 VOLUME and BASIS-vectors are now :
 -----------------------------------------------------------------------------
  energy-cutoff  :      600.00
  volume of cell :     2034.38
      direct lattice vectors                 reciprocal lattice vectors
    -0.000000000 -7.646187695  0.000000000     0.000000000 -0.130784129 -0.000000000
   -13.663906822 -0.000000000  0.280421282    -0.073122248  0.000000000  0.003082562
    -0.820160983 -0.000000000-19.455251066    -0.001053959  0.000000000 -0.051355574
  length of vectors
     7.646187695 13.666784030 19.472530859     0.130784129  0.073187194  0.051366388

VASP's OUTCAR for Rb3Sb2Br9 (P2_1/c), relaxed in r2SCAN+rVV10
  FREE ENERGIE OF THE ION-ELECTRON SYSTEM (eV)
  ---------------------------------------------------
  free  energy   TOTEN  =      -935.74179629 eV
  energy  without entropy=     -935.74179629  energy(sigma->0) =     -935.74179629
  in kB      -0.31456    -0.37343    -0.18151     0.00000     0.00000     0.00900
  external pressure =       -0.29 kB  Pullay stress =        0.00 kB
 VOLUME and BASIS-vectors are now :
 -----------------------------------------------------------------------------
  energy-cutoff  :      600.00
  volume of cell :     1992.75
      direct lattice vectors                 reciprocal lattice vectors
     0.000000000 -7.586622428  0.000000000     0.000000000 -0.131810962  0.000000000
   -13.602672714 -0.000000000  0.047930116    -0.073512170  0.000000000  0.000793063
    -0.208310632 -0.000000000-19.309145992    -0.000182476 -0.000000000 -0.051786961
  length of vectors
     7.586622428 13.602757157 19.310269606     0.131810962  0.073516448  0.051787282

VASP's OUTCAR for Rb3Sb2Br9 (P1), relaxed in r2SCAN+D3(BJ)
  FREE ENERGIE OF THE ION-ELECTRON SYSTEM (eV)
  ---------------------------------------------------
  free  energy   TOTEN  =      -238.91518025 eV
  energy  without entropy=     -238.91518025  energy(sigma->0) =     -238.91518025
 Edisp (eV)   -1.53082
  in kB      -0.36138    -0.39286    -0.39478     0.03055    -0.00379     0.00382
  external pressure =       -0.38 kB  Pullay stress =        0.00 kB
 VOLUME and BASIS-vectors are now :
 -----------------------------------------------------------------------------
  energy-cutoff  :      600.00
  volume of cell :      504.49
      direct lattice vectors                 reciprocal lattice vectors
     7.562169678  0.003454317  0.001139186     0.132270394 -0.072109731 -0.001822902
     3.676923607  6.744582811 -0.001050576    -0.000067795  0.148304151  0.000337095
     0.124122456 -0.022431662  9.893712762    -0.000015237  0.000024051  0.101074536
  length of vectors
     7.562170552  7.681742355  9.894516754     0.150660524  0.148304550  0.101074540

VASP's OUTCAR for Rb3Sb2Br9 (P1), relaxed in r2SCAN+D4
  FREE ENERGIE OF THE ION-ELECTRON SYSTEM (eV)
  ---------------------------------------------------
  free  energy   TOTEN  =      -238.43857996 eV
  energy  without entropy=     -238.43857996  energy(sigma->0) =     -238.43857996
  Edisp (eV):   -1.03829
  in kB      -0.35597    -0.35731    -0.38990     0.02101    -0.01223     0.00449
  external pressure =       -0.37 kB  Pullay stress =        0.00 kB
 VOLUME and BASIS-vectors are now :
 -----------------------------------------------------------------------------
  energy-cutoff  :      600.00
  volume of cell :      510.76
      direct lattice vectors                 reciprocal lattice vectors
     7.596719267  0.000895841  0.002279248     0.131644793 -0.071706375 -0.001886147
     3.691425135  6.777172579 -0.005077958    -0.000017532  0.147564035  0.000436122
     0.126184926 -0.029307312  9.921342950    -0.000030252  0.000092000  0.100793463
  length of vectors
     7.596719662  7.717299623  9.922188644     0.149919022  0.147564681  0.100793510

VASP's OUTCAR for Rb3Sb2Br9 (P1), relaxed in r2SCAN+rVV10
  FREE ENERGIE OF THE ION-ELECTRON SYSTEM (eV)
  ---------------------------------------------------
  free  energy   TOTEN  =      -233.79190358 eV
  energy  without entropy=     -233.79190358  energy(sigma->0) =     -233.79190358
  in kB      -0.38118    -0.47809    -0.46333     0.05804     0.00855    -0.05030
  external pressure =       -0.44 kB  Pullay stress =        0.00 kB
 VOLUME and BASIS-vectors are now :
 -----------------------------------------------------------------------------
  energy-cutoff  :      600.00
  volume of cell :      500.67
      direct lattice vectors                 reciprocal lattice vectors
     7.534380787  0.023332170 -0.014708993     0.132943203 -0.071837187 -0.002134721
     3.639534332  6.735357782  0.001029888    -0.000459603  0.148718491  0.000482920
     0.141578971 -0.031652067  9.882209110     0.000197925 -0.000122424  0.101188721
  length of vectors
     7.534431271  7.655798826  9.883273918     0.151125887  0.148719985  0.101188989

VASP's OUTCAR for SbBr3 gas, relaxed in r2SCAN+D3(BJ)
  FREE ENERGIE OF THE ION-ELECTRON SYSTEM (eV)
  ---------------------------------------------------
  free  energy   TOTEN  =       -67.89784984 eV
  energy  without entropy=      -67.89784984  energy(sigma->0) =      -67.89784984
 Edisp (eV)   -0.05449
  in kB      -0.02767    -0.02719    -0.02775     0.00115    -0.00041     0.00051
  external pressure =       -0.03 kB  Pullay stress =        0.00 kB
 VOLUME and BASIS-vectors are now :
 -----------------------------------------------------------------------------
  energy-cutoff  :      600.00
  volume of cell :     2912.75
      direct lattice vectors                 reciprocal lattice vectors
    13.445540000  0.000000000  0.000000000     0.074374105 -0.000000000 -0.000000000
     0.000000000 14.701370000 -0.000000000     0.000000000  0.068020872  0.000000000
     0.000000000 -0.000000000 14.735570000     0.000000000  0.000000000  0.067863001
  length of vectors
    13.445540000 14.701370000 14.735570000     0.074374105  0.068020872  0.067863001

VASP's OUTCAR for SbBr3 gas, relaxed in r2SCAN+D4
  FREE ENERGIE OF THE ION-ELECTRON SYSTEM (eV)
  ---------------------------------------------------
  free  energy   TOTEN  =       -67.88878861 eV
  energy  without entropy=      -67.88878861  energy(sigma->0) =      -67.88878861
  Edisp (eV):   -0.04543
  in kB      -0.02740    -0.02700    -0.02765     0.00116    -0.00040     0.00053
  external pressure =       -0.03 kB  Pullay stress =        0.00 kB
 VOLUME and BASIS-vectors are now :
 -----------------------------------------------------------------------------
  energy-cutoff  :      600.00
  volume of cell :     2912.75
      direct lattice vectors                 reciprocal lattice vectors
    13.445540000  0.000000000  0.000000000     0.074374105 -0.000000000 -0.000000000
     0.000000000 14.701370000 -0.000000000     0.000000000  0.068020872  0.000000000
     0.000000000 -0.000000000 14.735570000     0.000000000  0.000000000  0.067863001
  length of vectors
    13.445540000 14.701370000 14.735570000     0.074374105  0.068020872  0.067863001

VASP's OUTCAR for SbBr3 gas, relaxed in r2SCAN+rVV10
  FREE ENERGIE OF THE ION-ELECTRON SYSTEM (eV)
  ---------------------------------------------------
  free  energy   TOTEN  =       -66.32744173 eV
  energy  without entropy=      -66.32744173  energy(sigma->0) =      -66.32744173
  in kB      -0.02777    -0.02623    -0.02682     0.00008    -0.00107    -0.00016
  external pressure =       -0.03 kB  Pullay stress =        0.00 kB
 VOLUME and BASIS-vectors are now :
 -----------------------------------------------------------------------------
  energy-cutoff  :      600.00
  volume of cell :     2912.75
      direct lattice vectors                 reciprocal lattice vectors
    13.445540000  0.000000000  0.000000000     0.074374105 -0.000000000 -0.000000000
     0.000000000 14.701370000  0.000000000     0.000000000  0.068020872 -0.000000000
     0.000000000  0.000000000 14.735570000     0.000000000 -0.000000000  0.067863001
  length of vectors
    13.445540000 14.701370000 14.735570000     0.074374105  0.068020872  0.067863001

VASP's OUTCAR for RbBr, relaxed in r2SCAN+D3(BJ)
  FREE ENERGIE OF THE ION-ELECTRON SYSTEM (eV)
  ---------------------------------------------------
  free  energy   TOTEN  =       -33.58919767 eV
  energy  without entropy=      -33.58919767  energy(sigma->0) =      -33.58919767
 Edisp (eV)   -0.18851
  in kB      -0.18246    -0.18246    -0.18246     0.00000     0.00000    -0.00000
  external pressure =       -0.18 kB  Pullay stress =        0.00 kB
 VOLUME and BASIS-vectors are now :
 -----------------------------------------------------------------------------
  energy-cutoff  :      600.00
  volume of cell :       80.91
      direct lattice vectors                 reciprocal lattice vectors
     0.000000000  3.432885340  3.432885340    -0.145650073  0.145650073  0.145650073
     3.432885340 -0.000000000  3.432885340     0.145650073 -0.145650073  0.145650073
     3.432885340  3.432885340  0.000000000     0.145650073  0.145650073 -0.145650073
  length of vectors
     4.854833006  4.854833006  4.854833006     0.252273326  0.252273326  0.252273326

VASP's OUTCAR for RbBr, relaxed in r2SCAN+D4
  FREE ENERGIE OF THE ION-ELECTRON SYSTEM (eV)
  ---------------------------------------------------
  free  energy   TOTEN  =       -33.49072298 eV
  energy  without entropy=      -33.49072298  energy(sigma->0) =      -33.49072298
  Edisp (eV):   -0.08785
  in kB      -0.40480    -0.40480    -0.40480    -0.00000     0.00000    -0.00000
  external pressure =       -0.40 kB  Pullay stress =        0.00 kB
 VOLUME and BASIS-vectors are now :
 -----------------------------------------------------------------------------
  energy-cutoff  :      600.00
  volume of cell :       82.17
      direct lattice vectors                 reciprocal lattice vectors
     0.000000000  3.450640927  3.450640927    -0.144900617  0.144900617  0.144900617
     3.450640927 -0.000000000  3.450640927     0.144900617 -0.144900617  0.144900617
     3.450640927  3.450640927  0.000000000     0.144900617  0.144900617 -0.144900617
  length of vectors
     4.879943197  4.879943197  4.879943197     0.250975231  0.250975231  0.250975231

VASP's OUTCAR for RbBr, relaxed in r2SCAN+rVV10
  FREE ENERGIE OF THE ION-ELECTRON SYSTEM (eV)
  ---------------------------------------------------
  free  energy   TOTEN  =       -32.89904779 eV
  energy  without entropy=      -32.89904779  energy(sigma->0) =      -32.89904779
  in kB      -0.18494    -0.18494    -0.18494    -0.00000    -0.00000     0.00000
  external pressure =       -0.18 kB  Pullay stress =        0.00 kB
 VOLUME and BASIS-vectors are now :
 -----------------------------------------------------------------------------
  energy-cutoff  :      600.00
  volume of cell :       80.55
      direct lattice vectors                 reciprocal lattice vectors
     0.000000000  3.427788950  3.427788950    -0.145866623  0.145866623  0.145866623
     3.427788950  0.000000000  3.427788950     0.145866623 -0.145866623  0.145866623
     3.427788950  3.427788950  0.000000000     0.145866623  0.145866623 -0.145866623
  length of vectors
     4.847625622  4.847625622  4.847625622     0.252648403  0.252648403  0.252648403
